# A comparison of methods: KTlV6Ag2Au2O18 (part 2 of 2)

The nominal charges in KTlV6Ag2Au2O18 are K +1, Tl +1, V +5, Ag +1, Au +1 and O -2.

VASP's OUTCAR for KV3O8, relaxed in r2SCAN+D3(BJ)
  FREE ENERGIE OF THE ION-ELECTRON SYSTEM (eV)
  ---------------------------------------------------
  free  energy   TOTEN  =      -272.63871939 eV
  energy  without entropy=     -272.63871939  energy(sigma->0) =     -272.63871939
 Edisp (eV)   -2.01606
  in kB      -9.70740    -9.65607    -8.94546     0.00000     0.00000    -0.02929
  external pressure =       -9.44 kB  Pullay stress =        0.00 kB
 VOLUME and BASIS-vectors are now :
 -----------------------------------------------------------------------------
  energy-cutoff  :      600.00
  volume of cell :      309.56
      direct lattice vectors                 reciprocal lattice vectors
    -4.970148251  0.000000000  0.011734094    -0.201260964 -0.000000000 -0.025296194
     0.943334173 -0.000000000 -7.505332466    -0.000314658 -0.000000000 -0.133278150
     0.000000000 -8.300989904  0.000000000     0.000000000 -0.120467560  0.000000000
  length of vectors
     4.970162103  7.564383305  8.300989904     0.202844455  0.133278522  0.120467560

VASP's OUTCAR for KV3O8, relaxed in r2SCAN+D4
  FREE ENERGIE OF THE ION-ELECTRON SYSTEM (eV)
  ---------------------------------------------------
  free  energy   TOTEN  =      -272.11975516 eV
  energy  without entropy=     -272.11975516  energy(sigma->0) =     -272.11975516
  Edisp (eV):   -1.48176
  in kB      -8.26808    -8.36146    -8.03166     0.00000     0.00000    -0.10567
  external pressure =       -8.22 kB  Pullay stress =        0.00 kB
 VOLUME and BASIS-vectors are now :
 -----------------------------------------------------------------------------
  energy-cutoff  :      600.00
  volume of cell :      312.74
      direct lattice vectors                 reciprocal lattice vectors
    -4.979386804  0.000000000  0.029723838    -0.200982477  0.000000000 -0.025888043
     0.972165306  0.000000000 -7.547429986    -0.000791524  0.000000000 -0.132597387
     0.000000000 -8.328074798  0.000000000     0.000000000 -0.120075771  0.000000000
  length of vectors
     4.979475520  7.609783491  8.328074798     0.202642904  0.132599749  0.120075771

VASP's OUTCAR for KV3O8, relaxed in r2SCAN+rVV10
  FREE ENERGIE OF THE ION-ELECTRON SYSTEM (eV)
  ---------------------------------------------------
  free  energy   TOTEN  =      -264.98938440 eV
  energy  without entropy=     -264.98938440  energy(sigma->0) =     -264.98938440
  in kB      -8.02738    -7.94173    -8.21642     0.00000     0.00000     0.09103
  external pressure =       -8.06 kB  Pullay stress =        0.00 kB
 VOLUME and BASIS-vectors are now :
 -----------------------------------------------------------------------------
  energy-cutoff  :      600.00
  volume of cell :      306.55
      direct lattice vectors                 reciprocal lattice vectors
    -4.958784823  0.000000000  0.019873463    -0.201758951  0.000000000 -0.024113821
     0.893586338 -0.000000000 -7.476585287    -0.000536294  0.000000000 -0.133814995
    -0.000000000 -8.272319473  0.000000000     0.000000000 -0.120885080  0.000000000
  length of vectors
     4.958824646  7.529795754  8.272319473     0.203194859  0.133816070  0.120885080

VASP's OUTCAR for V3AgO8, relaxed in r2SCAN+D3(BJ)
  FREE ENERGIE OF THE ION-ELECTRON SYSTEM (eV)
  ---------------------------------------------------
  free  energy   TOTEN  =      -287.42073828 eV
  energy  without entropy=     -287.42073828  energy(sigma->0) =     -287.42073828
 Edisp (eV)   -2.21950
  in kB      -9.61073   -10.16289    -9.17172     0.17507    -0.00964    -0.12248
  external pressure =       -9.65 kB  Pullay stress =        0.00 kB
 VOLUME and BASIS-vectors are now :
 -----------------------------------------------------------------------------
  energy-cutoff  :      600.00
  volume of cell :      292.39
      direct lattice vectors                 reciprocal lattice vectors
     3.553768443 -0.001377479  0.000012618     0.281391237 -0.000512007 -0.000245741
     0.012941610  7.116110629 -0.007498612     0.000054605  0.140480725 -0.043062826
     0.016540583  3.543029323 11.558187941    -0.000000272  0.000091140  0.086490815
  length of vectors
     3.553768710  7.116126347 12.089046234     0.281391810  0.146932788  0.086490863

VASP's OUTCAR for V3AgO8, relaxed in r2SCAN+D4
  FREE ENERGIE OF THE ION-ELECTRON SYSTEM (eV)
  ---------------------------------------------------
  free  energy   TOTEN  =      -287.09521665 eV
  energy  without entropy=     -287.09521665  energy(sigma->0) =     -287.09521665
  Edisp (eV):   -1.88732
  in kB      -9.74426   -10.37792    -9.40486     0.19993     0.01290    -0.16020
  external pressure =       -9.84 kB  Pullay stress =        0.00 kB
 VOLUME and BASIS-vectors are now :
 -----------------------------------------------------------------------------
  energy-cutoff  :      600.00
  volume of cell :      293.51
      direct lattice vectors                 reciprocal lattice vectors
     3.553721240 -0.001498998  0.000033819     0.281394963 -0.000500701 -0.000246994
     0.012699485  7.138999409 -0.003788145     0.000059486  0.140052671 -0.043110376
     0.016488458  3.560528133 11.567109772    -0.000000803  0.000045868  0.086437902
  length of vectors
     3.553721557  7.139011710 12.102712958     0.281395517  0.146537568  0.086437914

VASP's OUTCAR for V3AgO8, relaxed in r2SCAN+rVV10
  FREE ENERGIE OF THE ION-ELECTRON SYSTEM (eV)
  ---------------------------------------------------
  free  energy   TOTEN  =      -279.07011065 eV
  energy  without entropy=     -279.07011065  energy(sigma->0) =     -279.07011065
  in kB     -10.16929   -11.05490   -11.56007     0.25351     0.41627     0.15199
  external pressure =      -10.93 kB  Pullay stress =        0.00 kB
 VOLUME and BASIS-vectors are now :
 -----------------------------------------------------------------------------
  energy-cutoff  :      600.00
  volume of cell :      290.93
      direct lattice vectors                 reciprocal lattice vectors
     3.554742220 -0.001163854 -0.002549247     0.281314145 -0.000716554  0.000040364
     0.018022047  7.076631842  0.023145555     0.000015615  0.141450125 -0.042804758
     0.007262258  3.503223748 11.576553071     0.000061916 -0.000282966  0.086467089
  length of vectors
     3.554743324  7.076692641 12.095007663     0.281315061  0.147784930  0.086467574

VASP's OUTCAR for Tl2O3, relaxed in r2SCAN+D3(BJ)
  FREE ENERGIE OF THE ION-ELECTRON SYSTEM (eV)
  ---------------------------------------------------
  free  energy   TOTEN  =     -1029.00590525 eV
  energy  without entropy=    -1029.00165719  energy(sigma->0) =    -1029.00378122
 Edisp (eV)   -3.97297
  in kB      -1.99498    -1.99498    -1.99498     0.00000    -0.00000     0.00000
  external pressure =       -1.99 kB  Pullay stress =        0.00 kB
 VOLUME and BASIS-vectors are now :
 -----------------------------------------------------------------------------
  energy-cutoff  :      600.00
  volume of cell :      592.78
      direct lattice vectors                 reciprocal lattice vectors
    -5.291884209  5.291884209  5.291884209     0.000000000  0.094484305  0.094484305
     5.291884209 -5.291884209  5.291884209     0.094484305  0.000000000  0.094484305
     5.291884209  5.291884209 -5.291884209     0.094484305  0.094484305  0.000000000
  length of vectors
     9.165812318  9.165812318  9.165812318     0.133620985  0.133620985  0.133620985

VASP's OUTCAR for Tl2O3, relaxed in r2SCAN+D4
  FREE ENERGIE OF THE ION-ELECTRON SYSTEM (eV)
  ---------------------------------------------------
  free  energy   TOTEN  =     -1028.80883178 eV
  energy  without entropy=    -1028.80450175  energy(sigma->0) =    -1028.80666676
  Edisp (eV):   -3.77301
  in kB      -1.99077    -1.99077    -1.99077     0.00000     0.00000     0.00000
  external pressure =       -1.99 kB  Pullay stress =        0.00 kB
 VOLUME and BASIS-vectors are now :
 -----------------------------------------------------------------------------
  energy-cutoff  :      600.00
  volume of cell :      593.27
      direct lattice vectors                 reciprocal lattice vectors
    -5.293338541  5.293338541  5.293338541     0.000000000  0.094458345  0.094458345
     5.293338541 -5.293338541  5.293338541     0.094458345  0.000000000  0.094458345
     5.293338541  5.293338541 -5.293338541     0.094458345  0.094458345  0.000000000
  length of vectors
     9.168331295  9.168331295  9.168331295     0.133584273  0.133584273  0.133584273

VASP's OUTCAR for Tl2O3, relaxed in r2SCAN+rVV10
  FREE ENERGIE OF THE ION-ELECTRON SYSTEM (eV)
  ---------------------------------------------------
  free  energy   TOTEN  =     -1013.44721510 eV
  energy  without entropy=    -1013.44251152  energy(sigma->0) =    -1013.44486331
  in kB      -0.92576    -0.92576    -0.92576    -0.00000     0.00000    -0.00000
  external pressure =       -0.93 kB  Pullay stress =        0.00 kB
 VOLUME and BASIS-vectors are now :
 -----------------------------------------------------------------------------
  energy-cutoff  :      600.00
  volume of cell :      591.16
      direct lattice vectors                 reciprocal lattice vectors
    -5.287061962  5.287061962  5.287061962    -0.000000000  0.094570482  0.094570482
     5.287061962 -5.287061962  5.287061962     0.094570482  0.000000000  0.094570482
     5.287061962  5.287061962 -5.287061962     0.094570482  0.094570482  0.000000000
  length of vectors
     9.157459941  9.157459941  9.157459941     0.133742859  0.133742859  0.133742859

VASP's OUTCAR for Au, relaxed in r2SCAN+D3(BJ)
  FREE ENERGIE OF THE ION-ELECTRON SYSTEM (eV)
  ---------------------------------------------------
  free  energy   TOTEN  =       -50.19989119 eV
  energy  without entropy=      -50.19871727  energy(sigma->0) =      -50.19930423
 Edisp (eV)   -0.31224
  in kB      -0.07804    -0.07804    -0.07804    -0.00000     0.00000     0.00000
  external pressure =       -0.08 kB  Pullay stress =        0.00 kB
 VOLUME and BASIS-vectors are now :
 -----------------------------------------------------------------------------
  energy-cutoff  :      600.00
  volume of cell :       17.21
      direct lattice vectors                 reciprocal lattice vectors
    -0.000000000  2.049186701  2.049186701    -0.243999241  0.243999241  0.243999241
     2.049186701 -0.000000000  2.049186701     0.243999241 -0.243999241  0.243999241
     2.049186701  2.049186701  0.000000000     0.243999241  0.243999241 -0.243999241
  length of vectors
     2.897987624  2.897987624  2.897987624     0.422619083  0.422619083  0.422619083

VASP's OUTCAR for Au, relaxed in r2SCAN+D4
  FREE ENERGIE OF THE ION-ELECTRON SYSTEM (eV)
  ---------------------------------------------------
  free  energy   TOTEN  =       -50.11565614 eV
  energy  without entropy=      -50.11439979  energy(sigma->0) =      -50.11502796
  Edisp (eV):   -0.22614
  in kB       0.05294     0.05294     0.05294     0.00000    -0.00000    -0.00000
  external pressure =        0.05 kB  Pullay stress =        0.00 kB
 VOLUME and BASIS-vectors are now :
 -----------------------------------------------------------------------------
  energy-cutoff  :      600.00
  volume of cell :       17.33
      direct lattice vectors                 reciprocal lattice vectors
    -0.000000000  2.053955274  2.053955274    -0.243432759  0.243432759  0.243432759
     2.053955274 -0.000000000  2.053955274     0.243432759 -0.243432759  0.243432759
     2.053955274  2.053955274  0.000000000     0.243432759  0.243432759 -0.243432759
  length of vectors
     2.904731405  2.904731405  2.904731405     0.421637907  0.421637907  0.421637907

VASP's OUTCAR for Au, relaxed in r2SCAN+rVV10
  FREE ENERGIE OF THE ION-ELECTRON SYSTEM (eV)
  ---------------------------------------------------
  free  energy   TOTEN  =       -49.42732926 eV
  energy  without entropy=      -49.42616335  energy(sigma->0) =      -49.42674630
  in kB      -0.28777    -0.28777    -0.28777     0.00000    -0.00000    -0.00000
  external pressure =       -0.29 kB  Pullay stress =        0.00 kB
 VOLUME and BASIS-vectors are now :
 -----------------------------------------------------------------------------
  energy-cutoff  :      600.00
  volume of cell :       17.27
      direct lattice vectors                 reciprocal lattice vectors
    -0.000000000  2.051378693  2.051378693    -0.243738517  0.243738517  0.243738517
     2.051378693 -0.000000000  2.051378693     0.243738517 -0.243738517  0.243738517
     2.051378693  2.051378693  0.000000000     0.243738517  0.243738517 -0.243738517
  length of vectors
     2.901087569  2.901087569  2.901087569     0.422167495  0.422167495  0.422167495

VASP's OUTCAR for V4Ag2O11, relaxed in r2SCAN+D3(BJ)
  FREE ENERGIE OF THE ION-ELECTRON SYSTEM (eV)
  ---------------------------------------------------
  free  energy   TOTEN  =      -414.01160315 eV
  energy  without entropy=     -414.01160315  energy(sigma->0) =     -414.01160315
 Edisp (eV)   -3.47164
  in kB     -11.35387   -11.07497   -11.36683    -0.01306     0.18371     0.00653
  external pressure =      -11.27 kB  Pullay stress =        0.00 kB
 VOLUME and BASIS-vectors are now :
 -----------------------------------------------------------------------------
  energy-cutoff  :      600.00
  volume of cell :      400.38
      direct lattice vectors                 reciprocal lattice vectors
     7.091341403 -0.002915224  0.000120943     0.141003883 -0.033059959 -0.025195485
     1.777035179  7.573730483  0.007209105     0.000054856  0.132054224 -0.033372532
     1.773873712  1.883501857  7.455882835    -0.000002340 -0.000127147  0.134154956
  length of vectors
     7.091342003  7.779415109  7.892046378     0.147002953  0.136205899  0.134155016

VASP's OUTCAR for V4Ag2O11, relaxed in r2SCAN+D4
  FREE ENERGIE OF THE ION-ELECTRON SYSTEM (eV)
  ---------------------------------------------------
  free  energy   TOTEN  =      -413.48544828 eV
  energy  without entropy=     -413.48544828  energy(sigma->0) =     -413.48544828
  Edisp (eV):   -2.93612
  in kB     -10.92265   -10.89702   -10.59463     0.00228     0.19732    -0.01230
  external pressure =      -10.80 kB  Pullay stress =        0.00 kB
 VOLUME and BASIS-vectors are now :
 -----------------------------------------------------------------------------
  energy-cutoff  :      600.00
  volume of cell :      401.92
      direct lattice vectors                 reciprocal lattice vectors
     7.084307502 -0.002868586  0.000356785     0.141144990 -0.032925778 -0.025120332
     1.775319006  7.598012660  0.016198398     0.000055002  0.131671872 -0.033472460
     1.772372205  1.898310416  7.470367338    -0.000006860 -0.000283939  0.133936006
  length of vectors
     7.084308092  7.802680074  7.908936327     0.147095364  0.135859820  0.133936307

VASP's OUTCAR for V4Ag2O11, relaxed in r2SCAN+rVV10
  FREE ENERGIE OF THE ION-ELECTRON SYSTEM (eV)
  ---------------------------------------------------
  free  energy   TOTEN  =      -401.7473326834 eV
  energy  without entropy=     -401.7473326834  energy(sigma->0) =     -401.74733268
  in kB      -10.5630415    -10.3286713    -10.4968183     -0.1083776      0.3333449     -0.1212089
  external PRESSURE =     -10.4628437 kB  Pullay stress =       0.0000000 kB
 VOLUME and BASIS-vectors are now :
 -----------------------------------------------------------------------------
  energy-cutoff  :      600.00
  volume of cell :      397.60
      direct lattice vectors                 reciprocal lattice vectors
     7.102851547 -0.002698242  0.001185853     0.140780154 -0.033224045 -0.025451300
     1.785881614  7.543946512  0.030500300     0.000055889  0.132676282 -0.032871378
     1.776853784  1.839401339  7.427259089    -0.000022707 -0.000539535  0.134778221
  length of vectors
     7.102852159  7.752511360  7.855239285     0.146869526  0.136687697  0.134779303

VASP's OUTCAR for TlV2AgO6, relaxed in r2SCAN+D3(BJ)
  FREE ENERGIE OF THE ION-ELECTRON SYSTEM (eV)
  ---------------------------------------------------
  free  energy   TOTEN  =      -323.20770777 eV
  energy  without entropy=     -323.20770777  energy(sigma->0) =     -323.20770777
 Edisp (eV)   -1.82597
  in kB      -7.17821    -7.20319    -6.99310     0.00000     0.00000     0.16666
  external pressure =       -7.12 kB  Pullay stress =        0.00 kB
 VOLUME and BASIS-vectors are now :
 -----------------------------------------------------------------------------
  energy-cutoff  :      600.00
  volume of cell :      305.11
      direct lattice vectors                 reciprocal lattice vectors
    -1.327622477 -0.000000000  5.653649860     0.000118627  0.000000000  0.176904746
     5.351787008 -5.042783158 -0.003588759     0.093441452 -0.099151596  0.021942457
     5.351787008  5.042783158 -0.003588759     0.093441452  0.099151596  0.021942457
  length of vectors
     5.807438177  7.353318913  7.353318913     0.176904786  0.137999331  0.137999331

VASP's OUTCAR for TlV2AgO6, relaxed in r2SCAN+D4
  FREE ENERGIE OF THE ION-ELECTRON SYSTEM (eV)
  ---------------------------------------------------
  free  energy   TOTEN  =      -323.05767676 eV
  energy  without entropy=     -323.05767676  energy(sigma->0) =     -323.05767676
  Edisp (eV):   -1.66894
  in kB      -7.27124    -7.15798    -7.33797     0.00000     0.00000    -0.01896
  external pressure =       -7.26 kB  Pullay stress =        0.00 kB
 VOLUME and BASIS-vectors are now :
 -----------------------------------------------------------------------------
  energy-cutoff  :      600.00
  volume of cell :      306.86
      direct lattice vectors                 reciprocal lattice vectors
    -1.321153069 -0.000000000  5.661111201    -0.000098147  0.000000000  0.176620861
     5.353736325 -5.061697536  0.002975025     0.093380611 -0.098781090  0.021792556
     5.353736325  5.061697536  0.002975025     0.093380611  0.098781090  0.021792556
  length of vectors
     5.813228488  7.367719012  7.367719012     0.176620888  0.137668288  0.137668288

VASP's OUTCAR for TlV2AgO6, relaxed in r2SCAN+rVV10
  FREE ENERGIE OF THE ION-ELECTRON SYSTEM (eV)
  ---------------------------------------------------
  free  energy   TOTEN  =      -315.4269983485 eV
  energy  without entropy=     -315.4269983485  energy(sigma->0) =     -315.42699835
  in kB       -7.0652253     -6.9289673     -7.0899380     -0.0000000     -0.0000000     -0.0445801
  external PRESSURE =      -7.0280435 kB  Pullay stress =       0.0000000 kB
 VOLUME and BASIS-vectors are now :
 -----------------------------------------------------------------------------
  energy-cutoff  :      600.00
  volume of cell :      302.19
      direct lattice vectors                 reciprocal lattice vectors
    -1.296577092 -0.000000000  5.654003694     0.000712617 -0.000000000  0.177029237
     5.333570386 -5.015044927 -0.021469848     0.093832451 -0.099700004  0.021517674
     5.333570386  5.015044927 -0.021469848     0.093832451  0.099700004  0.021517674
  length of vectors
     5.800764598  7.321072984  7.321072984     0.177030672  0.138591594  0.138591594

VASP's OUTCAR for O2 gas, relaxed in r2SCAN+D3(BJ)
  FREE ENERGIE OF THE ION-ELECTRON SYSTEM (eV)
  ---------------------------------------------------
  free  energy   TOTEN  =       -12.04108563 eV
  energy  without entropy=      -12.04108563  energy(sigma->0) =      -12.04108563
 Edisp (eV)   -0.00177
  in kB      -0.04050    -0.03470    -0.06186    -0.00005    -0.00224     0.00121
  external pressure =       -0.05 kB  Pullay stress =        0.00 kB
 VOLUME and BASIS-vectors are now :
 -----------------------------------------------------------------------------
  energy-cutoff  :      600.00
  volume of cell :     1634.34
      direct lattice vectors                 reciprocal lattice vectors
    11.284980000 -0.000000000  0.000000000     0.088613360 -0.000000000 -0.000000000
     0.000000000 11.338940000  0.000000000     0.000000000  0.088191665 -0.000000000
     0.000000000  0.000000000 12.772320000    -0.000000000 -0.000000000  0.078294311
  length of vectors
    11.284980000 11.338940000 12.772320000     0.088613360  0.088191665  0.078294311

VASP's OUTCAR for O2 gas, relaxed in r2SCAN+D4
  FREE ENERGIE OF THE ION-ELECTRON SYSTEM (eV)
  ---------------------------------------------------
  free  energy   TOTEN  =       -12.04109593 eV
  energy  without entropy=      -12.04109593  energy(sigma->0) =      -12.04109593
  Edisp (eV):   -0.00178
  in kB      -0.04050    -0.03469    -0.06189    -0.00005    -0.00224     0.00121
  external pressure =       -0.05 kB  Pullay stress =        0.00 kB
 VOLUME and BASIS-vectors are now :
 -----------------------------------------------------------------------------
  energy-cutoff  :      600.00
  volume of cell :     1634.34
      direct lattice vectors                 reciprocal lattice vectors
    11.284980000 -0.000000000  0.000000000     0.088613360 -0.000000000 -0.000000000
     0.000000000 11.338940000  0.000000000     0.000000000  0.088191665 -0.000000000
     0.000000000  0.000000000 12.772320000    -0.000000000 -0.000000000  0.078294311
  length of vectors
    11.284980000 11.338940000 12.772320000     0.088613360  0.088191665  0.078294311

VASP's OUTCAR for O2 gas, relaxed in r2SCAN+rVV10
  FREE ENERGIE OF THE ION-ELECTRON SYSTEM (eV)
  ---------------------------------------------------
  free  energy   TOTEN  =       -11.5183217269 eV
  energy  without entropy=      -11.5183217269  energy(sigma->0) =      -11.51832173
  in kB       -0.0404184     -0.0347033     -0.0600797     -0.0000751     -0.0021966      0.0008075
  external PRESSURE =      -0.0450671 kB  Pullay stress =       0.0000000 kB
 VOLUME and BASIS-vectors are now :
 -----------------------------------------------------------------------------
  energy-cutoff  :      600.00
  volume of cell :     1634.34
      direct lattice vectors                 reciprocal lattice vectors
    11.284980000  0.000000000  0.000000000     0.088613360 -0.000000000 -0.000000000
     0.000000000 11.338940000  0.000000000     0.000000000  0.088191665 -0.000000000
     0.000000000  0.000000000 12.772320000     0.000000000 -0.000000000  0.078294311
  length of vectors
    11.284980000 11.338940000 12.772320000     0.088613360  0.088191665  0.078294311

VASP's OUTCAR for KV2AgO6, relaxed in r2SCAN+D3(BJ)
  FREE ENERGIE OF THE ION-ELECTRON SYSTEM (eV)
  ---------------------------------------------------
  free  energy   TOTEN  =      -238.30555315 eV
  energy  without entropy=     -238.30555315  energy(sigma->0) =     -238.30555315
 Edisp (eV)   -1.79764
  in kB      -7.03228    -6.78007    -6.93129     0.00000     0.00000     0.18645
  external pressure =       -6.91 kB  Pullay stress =        0.00 kB
 VOLUME and BASIS-vectors are now :
 -----------------------------------------------------------------------------
  energy-cutoff  :      600.00
  volume of cell :      294.39
      direct lattice vectors                 reciprocal lattice vectors
    -1.328555183 -0.000000000  5.595268103     0.000110055  0.000000000  0.178748577
     5.320138240 -4.945535073 -0.003275584     0.093996262 -0.101101295  0.022318720
     5.320138240  4.945535073 -0.003275584     0.093996262  0.101101295  0.022318720
  length of vectors
     5.750833333  7.263759273  7.263759273     0.178748611  0.139838816  0.139838816

VASP's OUTCAR for KV2AgO6, relaxed in r2SCAN+D4
  FREE ENERGIE OF THE ION-ELECTRON SYSTEM (eV)
  ---------------------------------------------------
  free  energy   TOTEN  =      -237.84772403 eV
  energy  without entropy=     -237.84772403  energy(sigma->0) =     -237.84772403
  Edisp (eV):   -1.33004
  in kB      -7.21133    -7.24238    -7.15547     0.00000     0.00000    -0.05456
  external pressure =       -7.20 kB  Pullay stress =        0.00 kB
 VOLUME and BASIS-vectors are now :
 -----------------------------------------------------------------------------
  energy-cutoff  :      600.00
  volume of cell :      296.15
      direct lattice vectors                 reciprocal lattice vectors
    -1.334928459 -0.000000000  5.605909326     0.000260760  0.000000000  0.178445286
     5.326676845 -4.960542260 -0.007783803     0.093899830 -0.100795432  0.022360254
     5.326676845  4.960542260 -0.007783803     0.093899830  0.100795432  0.022360254
  length of vectors
     5.762660268  7.278772308  7.278772308     0.178445477  0.139559586  0.139559586

VASP's OUTCAR for KV2AgO6, relaxed in r2SCAN+rVV10
  FREE ENERGIE OF THE ION-ELECTRON SYSTEM (eV)
  ---------------------------------------------------
  free  energy   TOTEN  =      -231.0089095431 eV
  energy  without entropy=     -231.0089095431  energy(sigma->0) =     -231.00890954
  in kB       -7.1090781     -6.8246375     -7.0856294      0.0000000      0.0000000      0.1310408
  external PRESSURE =      -7.0064484 kB  Pullay stress =       0.0000000 kB
 VOLUME and BASIS-vectors are now :
 -----------------------------------------------------------------------------
  energy-cutoff  :      600.00
  volume of cell :      292.77
      direct lattice vectors                 reciprocal lattice vectors
    -1.293027468 -0.000000000  5.596752354     0.000954816  0.000000000  0.178895642
     5.311117113 -4.930656319 -0.028346920     0.094258381 -0.101406378  0.021776678
     5.311117113  4.930656319 -0.028346920     0.094258381  0.101406378  0.021776678
  length of vectors
     5.744175915  7.247078051  7.247078051     0.178898190  0.140150347  0.140150347

VASP's OUTCAR for V12Ag5O32, relaxed in r2SCAN+D3(BJ)
  FREE ENERGIE OF THE ION-ELECTRON SYSTEM (eV)
  ---------------------------------------------------
  free  energy   TOTEN  =      -594.33447367 eV
  energy  without entropy=     -594.31945419  energy(sigma->0) =     -594.32696393
 Edisp (eV)   -4.67682
  in kB      -9.17476    -9.88675    -9.51524     0.00000     0.00000    -0.12697
  external pressure =       -9.53 kB  Pullay stress =        0.00 kB
 VOLUME and BASIS-vectors are now :
 -----------------------------------------------------------------------------
  energy-cutoff  :      600.00
  volume of cell :      604.95
      direct lattice vectors                 reciprocal lattice vectors
     0.000000000 -7.149557319  0.000000000    -0.068026595 -0.139868800 -0.021502480
    -7.346572023  3.574778660 -0.011055406    -0.136053190 -0.000000000 -0.043004961
     3.638792614  0.000000000-11.511912525     0.000130658 -0.000000000 -0.086825240
  length of vectors
     7.149557319  8.170145971 12.073315273     0.157013552  0.142688112  0.086825338

VASP's OUTCAR for V12Ag5O32, relaxed in r2SCAN+D4
  FREE ENERGIE OF THE ION-ELECTRON SYSTEM (eV)
  ---------------------------------------------------
  free  energy   TOTEN  =      -593.63173635 eV
  energy  without entropy=     -593.61667038  energy(sigma->0) =     -593.62420336
  Edisp (eV):   -3.96544
  in kB      -9.08429    -9.72969    -9.32371    -0.00000     0.00000     0.02899
  external pressure =       -9.38 kB  Pullay stress =        0.00 kB
 VOLUME and BASIS-vectors are now :
 -----------------------------------------------------------------------------
  energy-cutoff  :      600.00
  volume of cell :      606.33
      direct lattice vectors                 reciprocal lattice vectors
     0.000000000 -7.150115895  0.000000000    -0.067943772 -0.139857873 -0.021530307
    -7.357043792  3.575057948 -0.006256084    -0.135887544 -0.000000000 -0.043060615
     3.651566004  0.000000000-11.523345390     0.000073774 -0.000000000 -0.086756977
  length of vectors
     7.150115895  8.179680424 12.088069459     0.156971765  0.142546978  0.086757008

VASP's OUTCAR for V12Ag5O32, relaxed in r2SCAN+rVV10
  FREE ENERGIE OF THE ION-ELECTRON SYSTEM (eV)
  ---------------------------------------------------
  free  energy   TOTEN  =      -576.8313104037 eV
  energy  without entropy=     -576.8161097479  energy(sigma->0) =     -576.82371008
  in kB       -9.0091259     -9.7596771     -8.9269813      0.0000000     -0.0000000      0.0380659
  external PRESSURE =      -9.2319281 kB  Pullay stress =       0.0000000 kB
 VOLUME and BASIS-vectors are now :
 -----------------------------------------------------------------------------
  energy-cutoff  :      600.00
  volume of cell :      601.16
      direct lattice vectors                 reciprocal lattice vectors
     0.000000000 -7.151499625 -0.000000000    -0.068326435 -0.139830812 -0.022021381
    -7.304065967  3.575749813 -0.042650002    -0.136652870  0.000000000 -0.044042762
     3.702257235 -0.000000000-11.487110634     0.000507373  0.000000000 -0.086890569
  length of vectors
     7.151499625  8.132477199 12.068985846     0.157181739  0.143574969  0.086892050
